# The linear electro-optic effect: Na3Hg2HN6O19, polymorph F1

The nominal charges in Na3Hg2HN6O19 are Na +1, Hg +2, H +1, N +5 and O -2.

The state of this polymorph that was run is F1-1.

The modes are from r²SCAN+rVV10, and the response to a field from r²SCAN, in our DFT code.

A field changes the inverse of ε∞ by r times the field, which is the linear electro-optic effect. In a field too fast for the crystal to change its shape, r has two parts. The electrons' is −4d/n⁴ along a principal axis, from the second-harmonic tensor d that was calculated with the piezoelectricity. In pm/V, with the light's pairs xx, yy, zz, yz, xz and xy as rows and the field along x, y and z as columns, it is:

```
 0.000  -0.245   0.000
 0.000   0.044   0.000
 0.000   0.059   0.000
 0.376   0.000   0.060
 0.000   0.393   0.000
-0.239   0.000   0.428
```

The ions' part comes from modes that both carry a dipole p and have a Raman tensor R. A field E moves the mode by p·E/ω², which changes ε∞ by 4πR/V times that. The dipoles and tensors are those calculated for the infrared and Raman spectra. Each mode gives the following to r₆₁, the largest entry of the whole, and to its own largest entry, in pm/V:

| cm⁻¹ | Symmetry | Size of p (e/√amu) | Size of R (Å²/√amu) | To r₆₁ | Its largest |
| --- | --- | --- | --- | --- | --- |
| 29.4 | B | 0.0609 | 0.170 | -0.2366 | 0.3610 |
| 33.2 | A | 0.0202 | 0.261 | 0.0000 | 0.2054 |
| 34.6 | A | 0.0417 | 0.282 | 0.0000 | 0.5069 |
| 41.7 | B | 0.0304 | 0.056 | -0.0468 | 0.0468 |
| 43.4 | A | 0.0859 | 0.267 | 0.0000 | 0.5051 |
| 46.1 | B | 0.2222 | 0.251 | -0.1879 | 1.0951 |
| 48.2 | A | 0.0107 | 0.211 | 0.0000 | 0.0644 |
| 53.1 | A | 0.0035 | 0.349 | 0.0000 | 0.0221 |
| 53.8 | B | 0.1796 | 0.243 | -0.6747 | 0.6747 |
| 58.7 | A | 0.1105 | 0.125 | 0.0000 | 0.1445 |
| 62.4 | B | 0.1368 | 0.071 | -0.0290 | 0.0970 |
| 64.6 | A | 0.0310 | 0.401 | 0.0000 | 0.1335 |
| 67.9 | B | 0.0369 | 0.238 | -0.0534 | 0.0777 |
| 71.4 | A | 0.1238 | 0.344 | 0.0000 | 0.2474 |
| 72.8 | B | 0.0962 | 0.466 | -0.3747 | 0.3747 |
| 73.2 | A | 0.1259 | 0.740 | 0.0000 | 0.6699 |
| 78.0 | A | 0.1697 | 0.531 | 0.0000 | 0.5526 |
| 78.6 | B | 0.1715 | 0.148 | -0.1552 | 0.1552 |
| 80.3 | B | 0.1736 | 0.142 | -0.0028 | 0.1323 |
| 83.9 | A | 0.1221 | 0.427 | 0.0000 | 0.2833 |
| 85.9 | B | 0.2340 | 0.453 | -0.6595 | 0.6595 |
| 89.2 | A | 0.0547 | 0.356 | 0.0000 | 0.1406 |
| 91.4 | B | 0.1343 | 0.197 | -0.0200 | 0.1425 |
| 94.8 | B | 0.1442 | 0.478 | -0.0658 | 0.2542 |
| 97.1 | B | 0.1609 | 0.178 | -0.0163 | 0.1118 |
| 97.3 | A | 0.1825 | 0.451 | 0.0000 | 0.4369 |
| 101.2 | A | 0.0025 | 0.576 | 0.0000 | 0.0086 |
| 101.4 | B | 0.2347 | 0.345 | -0.0213 | 0.3782 |
| 103.0 | A | 0.0126 | 0.520 | 0.0000 | 0.0287 |
| 103.1 | B | 0.0759 | 0.407 | 0.1190 | 0.1190 |
| 105.0 | A | 0.0516 | 0.450 | 0.0000 | 0.1282 |
| 108.8 | A | 0.0565 | 0.308 | 0.0000 | 0.0580 |
| 110.0 | B | 0.2172 | 0.052 | 0.0118 | 0.0421 |
| 112.2 | A | 0.0261 | 0.255 | 0.0000 | 0.0237 |
| 113.8 | B | 0.0951 | 0.318 | -0.0987 | 0.0987 |
| 115.5 | A | 0.2290 | 0.829 | 0.0000 | 0.7872 |
| 118.5 | A | 0.0540 | 0.627 | 0.0000 | 0.1077 |
| 120.5 | B | 0.1436 | 0.477 | -0.0997 | 0.1371 |
| 121.9 | A | 0.0732 | 0.418 | 0.0000 | 0.1079 |
| 124.0 | B | 0.2702 | 0.447 | 0.0763 | 0.2561 |
| 124.1 | A | 0.1590 | 0.635 | 0.0000 | 0.3220 |
| 127.0 | B | 0.2108 | 0.237 | -0.0521 | 0.0913 |
| 129.5 | A | 0.1408 | 0.682 | 0.0000 | 0.2322 |
| 129.8 | B | 0.1091 | 0.440 | 0.0053 | 0.1148 |
| 131.3 | B | 0.1081 | 0.173 | 0.0212 | 0.0438 |
| 132.6 | A | 0.0406 | 0.237 | 0.0000 | 0.0257 |
| 134.6 | B | 0.1245 | 0.570 | -0.0176 | 0.1454 |
| 135.0 | A | 0.0830 | 0.482 | 0.0000 | 0.1287 |
| 137.0 | B | 0.1851 | 0.057 | 0.0085 | 0.0176 |
| 140.8 | A | 0.1859 | 1.232 | 0.0000 | 0.5067 |
| 142.2 | A | 0.0333 | 0.508 | 0.0000 | 0.0380 |
| 142.6 | A | 0.0106 | 0.732 | 0.0000 | 0.0164 |
| 146.7 | B | 0.1355 | 0.486 | -0.0281 | 0.1310 |
| 146.8 | B | 0.3418 | 0.451 | 0.0463 | 0.2733 |
| 147.3 | A | 0.0370 | 0.566 | 0.0000 | 0.0482 |
| 149.7 | A | 0.1635 | 0.368 | 0.0000 | 0.1256 |
| 153.4 | A | 0.1215 | 0.807 | 0.0000 | 0.1732 |
| 154.1 | B | 0.1602 | 0.312 | 0.0084 | 0.0792 |
| 154.5 | B | 0.2007 | 0.570 | 0.1901 | 0.1901 |
| 158.4 | A | 0.1561 | 0.849 | 0.0000 | 0.2120 |
| 159.3 | B | 0.1491 | 0.177 | -0.0391 | 0.0391 |
| 161.5 | B | 0.1088 | 0.321 | -0.0193 | 0.0441 |
| 162.5 | A | 0.1085 | 0.622 | 0.0000 | 0.0922 |
| 166.1 | B | 0.2104 | 0.501 | -0.1066 | 0.1471 |
| 169.0 | B | 0.2064 | 0.735 | 0.1967 | 0.1967 |
| 169.4 | A | 0.0842 | 0.745 | 0.0000 | 0.1274 |
| 171.4 | B | 0.1660 | 0.449 | 0.1079 | 0.1079 |
| 172.3 | A | 0.0321 | 0.697 | 0.0000 | 0.0297 |
| 174.5 | A | 0.0489 | 0.799 | 0.0000 | 0.0578 |
| 175.6 | B | 0.1364 | 0.537 | 0.0396 | 0.0652 |
| 179.8 | B | 0.1064 | 0.726 | 0.0054 | 0.0951 |
| 185.1 | B | 0.0976 | 0.245 | 0.0089 | 0.0331 |
| 186.8 | A | 0.0919 | 0.510 | 0.0000 | 0.0666 |
| 187.6 | B | 0.1589 | 0.279 | -0.0041 | 0.0511 |
| 188.7 | A | 0.0943 | 0.547 | 0.0000 | 0.0600 |
| 190.5 | A | 0.0822 | 1.091 | 0.0000 | 0.1174 |
| 193.1 | B | 0.1128 | 0.360 | -0.0383 | 0.0383 |
| 196.7 | B | 0.2474 | 0.489 | -0.1233 | 0.1233 |
| 200.3 | A | 0.1308 | 0.735 | 0.0000 | 0.1323 |
| 203.1 | B | 0.2378 | 0.638 | 0.1761 | 0.1761 |
| 203.8 | A | 0.4063 | 0.597 | 0.0000 | 0.3730 |
| 208.0 | B | 0.1822 | 0.511 | 0.0591 | 0.0869 |
| 209.6 | A | 0.2588 | 0.538 | 0.0000 | 0.1201 |
| 214.4 | A | 0.0301 | 0.692 | 0.0000 | 0.0187 |
| 214.5 | B | 0.1650 | 0.419 | 0.0074 | 0.0557 |
| 218.7 | B | 0.4493 | 0.668 | -0.2644 | 0.2644 |
| 223.9 | A | 0.0033 | 1.016 | 0.0000 | 0.0031 |
| 229.9 | A | 0.4445 | 0.646 | 0.0000 | 0.2104 |
| 230.7 | B | 0.2336 | 0.471 | 0.0541 | 0.0762 |
| 231.5 | B | 0.2360 | 0.502 | 0.0165 | 0.1043 |
| 241.4 | A | 0.0766 | 0.808 | 0.0000 | 0.0716 |
| 247.2 | A | 0.0057 | 0.750 | 0.0000 | 0.0036 |
| 251.4 | B | 0.0115 | 0.392 | 0.0014 | 0.0030 |
| 251.8 | A | 0.1960 | 1.231 | 0.0000 | 0.1510 |
| 262.5 | A | 0.0896 | 1.276 | 0.0000 | 0.0792 |
| 263.0 | B | 0.2956 | 0.118 | 0.0040 | 0.0171 |
| 267.0 | B | 0.3752 | 0.365 | -0.0609 | 0.0713 |
| 272.3 | B | 0.2105 | 0.410 | 0.0082 | 0.0387 |
| 272.4 | A | 0.0910 | 1.000 | 0.0000 | 0.0712 |
| 281.6 | B | 0.2812 | 0.271 | 0.0097 | 0.0364 |
| 291.1 | A | 0.1024 | 1.841 | 0.0000 | 0.0921 |
| 389.4 | B | 0.3211 | 0.165 | -0.0033 | 0.0116 |
| 391.1 | A | 0.1313 | 2.210 | 0.0000 | 0.0874 |
| 448.1 | B | 0.4161 | 0.275 | 0.0128 | 0.0202 |
| 449.2 | A | 0.4176 | 1.435 | 0.0000 | 0.1398 |
| 712.6 | A | 0.0213 | 0.413 | 0.0000 | 0.0011 |
| 712.8 | B | 0.0611 | 0.393 | 0.0019 | 0.0019 |
| 714.1 | B | 0.0639 | 0.305 | -0.0009 | 0.0012 |
| 714.4 | A | 0.0063 | 0.762 | 0.0000 | 0.0003 |
| 721.0 | B | 0.0635 | 0.514 | -0.0020 | 0.0021 |
| 721.3 | A | 0.1103 | 1.189 | 0.0000 | 0.0151 |
| 721.8 | B | 0.0260 | 0.502 | 0.0008 | 0.0008 |
| 721.9 | A | 0.0144 | 0.650 | 0.0000 | 0.0008 |
| 726.1 | B | 0.1275 | 0.555 | -0.0003 | 0.0056 |
| 726.2 | A | 0.0228 | 0.897 | 0.0000 | 0.0017 |
| 730.8 | B | 0.0922 | 1.023 | -0.0048 | 0.0048 |
| 731.1 | A | 0.0511 | 0.832 | 0.0000 | 0.0044 |
| 740.5 | B | 0.0328 | 0.418 | -0.0010 | 0.0010 |
| 740.8 | A | 0.0538 | 0.528 | 0.0000 | 0.0027 |
| 741.8 | B | 0.0633 | 0.115 | -0.0002 | 0.0006 |
| 742.6 | A | 0.0486 | 0.511 | 0.0000 | 0.0023 |
| 749.3 | B | 0.0610 | 0.365 | 0.0001 | 0.0015 |
| 749.5 | A | 0.0133 | 0.521 | 0.0000 | 0.0006 |
| 754.8 | B | 0.1028 | 0.250 | -0.0013 | 0.0013 |
| 754.9 | A | 0.0012 | 0.814 | 0.0000 | 0.0001 |
| 756.1 | A | 0.1279 | 1.891 | 0.0000 | 0.0188 |
| 756.5 | B | 0.0383 | 0.205 | 0.0001 | 0.0005 |
| 757.3 | A | 0.0022 | 1.227 | 0.0000 | 0.0003 |
| 757.5 | B | 0.0934 | 0.126 | -0.0002 | 0.0008 |
| 799.7 | B | 0.2703 | 0.216 | -0.0009 | 0.0034 |
| 799.7 | A | 0.1643 | 0.302 | 0.0000 | 0.0040 |
| 800.2 | A | 0.0028 | 0.503 | 0.0000 | 0.0001 |
| 801.6 | B | 0.1667 | 0.493 | -0.0006 | 0.0051 |
| 809.6 | B | 0.1633 | 0.428 | 0.0040 | 0.0040 |
| 809.8 | A | 0.0880 | 0.830 | 0.0000 | 0.0055 |
| 810.5 | B | 0.2932 | 0.067 | 0.0008 | 0.0012 |
| 810.8 | A | 0.1560 | 0.136 | 0.0000 | 0.0018 |
| 818.7 | A | 0.0613 | 0.230 | 0.0000 | 0.0008 |
| 818.7 | B | 0.1036 | 0.416 | -0.0027 | 0.0027 |
| 819.7 | A | 0.1617 | 0.168 | 0.0000 | 0.0024 |
| 820.2 | B | 0.1975 | 0.208 | -0.0016 | 0.0021 |
| 839.5 | B | 0.3482 | 0.005 | 0.0001 | 0.0001 |
| 841.4 | A | 0.1615 | 1.010 | 0.0000 | 0.0103 |
| 1046.8 | A | 0.0495 | 2.361 | 0.0000 | 0.0054 |
| 1048.7 | B | 0.7425 | 0.991 | -0.0016 | 0.0279 |
| 1069.6 | B | 0.0872 | 0.796 | 0.0020 | 0.0020 |
| 1069.7 | A | 0.1663 | 0.915 | 0.0000 | 0.0081 |
| 1071.0 | B | 0.2340 | 1.085 | 0.0031 | 0.0091 |
| 1071.4 | A | 0.2801 | 2.111 | 0.0000 | 0.0227 |
| 1072.4 | B | 0.2155 | 1.807 | -0.0025 | 0.0116 |
| 1072.5 | A | 0.0842 | 3.949 | 0.0000 | 0.0113 |
| 1082.3 | B | 0.2222 | 1.222 | -0.0001 | 0.0100 |
| 1082.3 | A | 0.0702 | 3.230 | 0.0000 | 0.0074 |
| 1082.9 | B | 0.0902 | 1.587 | 0.0057 | 0.0057 |
| 1083.3 | A | 0.1005 | 2.648 | 0.0000 | 0.0083 |
| 1083.9 | B | 0.1884 | 0.183 | 0.0002 | 0.0010 |
| 1084.2 | A | 0.0185 | 5.028 | 0.0000 | 0.0033 |
| 1302.0 | A | 0.4065 | 2.724 | 0.0000 | 0.0317 |
| 1312.6 | B | 2.1017 | 0.897 | -0.0009 | 0.0455 |
| 1315.8 | A | 1.1587 | 1.388 | 0.0000 | 0.0409 |
| 1317.0 | B | 0.7697 | 1.795 | -0.0070 | 0.0324 |
| 1323.4 | A | 1.5711 | 2.572 | 0.0000 | 0.0942 |
| 1340.2 | B | 0.2255 | 0.692 | 0.0043 | 0.0043 |
| 1345.3 | A | 0.8139 | 0.247 | 0.0000 | 0.0059 |
| 1347.2 | B | 0.9533 | 1.324 | -0.0095 | 0.0294 |
| 1352.6 | A | 0.1722 | 1.258 | 0.0000 | 0.0051 |
| 1364.9 | B | 0.7009 | 0.090 | 0.0010 | 0.0011 |
| 1369.7 | A | 0.6271 | 2.353 | 0.0000 | 0.0402 |
| 1381.1 | B | 0.7868 | 0.910 | 0.0183 | 0.0183 |
| 1438.7 | A | 0.2588 | 2.142 | 0.0000 | 0.0130 |
| 1439.0 | B | 1.7370 | 0.343 | 0.0020 | 0.0106 |
| 1440.9 | A | 0.9153 | 2.257 | 0.0000 | 0.0390 |
| 1455.3 | A | 0.0059 | 2.352 | 0.0000 | 0.0003 |
| 1456.5 | B | 1.6282 | 1.267 | -0.0389 | 0.0389 |
| 1464.1 | A | 0.8140 | 1.986 | 0.0000 | 0.0465 |
| 1466.6 | B | 0.9058 | 1.204 | -0.0115 | 0.0131 |
| 1472.6 | B | 0.8088 | 1.138 | -0.0011 | 0.0163 |
| 1480.1 | A | 0.6320 | 1.937 | 0.0000 | 0.0215 |
| 1489.0 | A | 0.2427 | 4.346 | 0.0000 | 0.0212 |
| 1493.4 | B | 0.6505 | 1.782 | 0.0155 | 0.0191 |
| 1501.2 | B | 0.1307 | 3.559 | 0.0040 | 0.0079 |
| 3471.7 | A | 0.5389 | 11.961 | 0.0000 | 0.0265 |
| 3473.7 | B | 1.5881 | 3.632 | -0.0125 | 0.0194 |

Together with the electrons' part, the tensor at zero strain is:

```
 0.000  -1.104   0.000
 0.000  -1.421   0.000
 0.000  -0.005   0.000
 0.963   0.000   0.146
 0.000   2.203   0.000
-2.582   0.000   1.281
```

So r₆₁ is -0.239 from the electrons plus -2.343 from the ions, or -2.582 pm/V. The bound on d gives an error of 0.011, an error of 0.183 Å² in each atom's Raman slopes 0.357, the tests of the frequencies 0.042 and the error of ε∞ 0.000, which is 0.360 in quadrature. A slow field also strains the crystal, which adds a part that isn't included. The light's frequency is taken as zero.

The error bars are numerical, and rounded up. They leave out the functional's own error, which is usually the larger, and all effects of temperature.
